# The study of a defect in HSE06 for F1-1: Mg5Zn8Sn5O4F28

Its self-consistent runs, the preliminary ones and those for corrections included. Energies and band edges depend on the cutoff and k-points, and different programs and functionals share no zero. A gap that is reported also takes in k-points off these meshes
| Program | Functional | Cutoff (eV) | Cell | Å³/atom | k-points | Energy (eV) | Band edges on its mesh (eV) | Pressure (GPa) | Largest force (eV/Å) |
| --- | --- | --- | --- | --- | --- | --- | --- | --- | --- |
| Our DFT code | r2scan+rvv10 | 500 | Mg5Zn8Sn5O4F28 | 12.729 | 12 | −91390.11105 | 5.9518 9.1287 | −0.082 | 0.0971 |
| Our DFT code | r2scan+rvv10 | 500 | Mg5Zn8Sn5O4F28 | 12.740 | 12 | −91390.11860 | 5.9579 9.1394 | 0.000 | 0.0046 |
| Our DFT code | r2scan+rvv10 | 500 | Mg5Zn8Sn5O4F28 | 12.740 | 37 | −91390.11863 | 5.9555 9.1800 | 0.001 | 0.0046 |
| Our DFT code | r2scan (the frozen core as stored) | 500 | Mg5Zn8Sn5O4F28 | 12.740 | 12 | −91421.50005 | 5.9793 9.2031 | 1.157 | 0.0150 |
| Our DFT code | r2scan (the frozen core as stored) | 500 | Mg5Zn8Sn5O4F28 | 12.740 | 37 | −91421.50008 | 5.9770 9.2431 | 1.157 | 0.0150 |
| Our DFT code | r2scan (the frozen core as stored) | 500 | Mg5Zn8Sn5O4F28 | 12.740 | 37 | −91421.50008 | 5.9770 9.2431 |  |  |
| Our DFT code | hse06 (the frozen core as stored) | 500 | Mg5Zn8Sn5O4F28 | 12.740 | 6 | −91248.47386 | 5.5936 9.5102 |  |  |
| Our DFT code | r2scan (the frozen core as stored) | 500 | Mg5Zn8Sn5O4F28 | 12.740 | 23 | −91421.50008 | 5.9755 9.2667 | 1.157 | 0.0150 |
| VASP | r2scan | 420 | Mg5Zn8Sn5O4F28 | 12.740 | 23 | −461.93216 |  | −3.531 | 0.1855 |
| VASP | r2scan+rvv10 | 420 | Mg5Zn8Sn5O4F28 | 12.740 | 23 | −448.90199 |  | −4.658 | 0.2042 |
| Our DFT code | r2scan | 500 | Mg5Zn8Sn5O4F28 | 12.740 | 12 | −91421.50224 | 5.9811 9.2039 | 1.165 | 0.0169 |
| Our DFT code | r2scan | 500 | Mg5Zn8Sn5O4F28 | 12.740 | 37 | −91421.50228 | 5.9788 9.2438 | 1.165 | 0.0169 |
| Our DFT code | r2scan | 500 | Mg5Zn8Sn5O4F28 | 12.740 | 12 | −91421.50224 | 5.9811 9.2039 |  |  |

Its other runs
| Program | Run | Functional | Cutoff or basis | Atoms | k-mesh | Charge | Energy (eV) | Levels round the gap (eV) |
| --- | --- | --- | --- | --- | --- | --- | --- | --- |
| VASP | supercell | pbesol | 420 eV | 100 | one point |  | −484.39668 | 1.663 1.688 4.607 4.677 |
| VASP | supercell | pbesol | 420 eV | 100 | one point | -1 | −480.72587 | 1.578 1.602 4.536 4.627 |
| VASP | supercell | pbesol | 420 eV | 100 | one point | -1 | −480.42232 | 1.557 1.657 4.564 4.632 |
| VASP | supercell | pbesol | 420 eV | 100 | one point | -1 | −480.47587 | 1.578 1.659 4.556 4.629 |
| VASP | supercell | pbesol | 420 eV | 100 | one point | +1 | −485.00950 | 1.043 1.546 3.633 4.429 |
| VASP | supercell | pbesol | 420 eV | 100 | one point | +1 | −485.01035 | 1.042 1.548 3.636 4.429 |
| VASP | supercell | pbesol | 420 eV | 100 | one point | +1 | −483.57904 | 1.526 1.684 3.225 4.497 |
| VASP | supercell | pbesol | 420 eV | 100 | one point | -1 | −480.73632 | 1.583 1.606 4.523 4.618 |
| VASP | supercell | pbesol | 420 eV | 100 | one point |  | −482.39540 | 1.417 1.508 4.536 4.629; 1.067 1.666 1.715 4.565 |
| VASP | supercell | pbesol | 420 eV | 100 | one point |  | −482.45777 | 1.469 1.604 4.533 4.643; 1.087 1.605 1.988 4.553 |
| VASP | supercell | pbesol | 420 eV | 100 | one point |  | −482.45796 | 1.446 1.607 4.536 4.642; 1.095 1.607 1.965 4.558 |
| VASP | supercell | r2scan+rvv10 | 420 eV | 100 | one point |  | −897.80731 | 2.020 2.046 5.310 5.523 |
| VASP | supercell | r2scan+rvv10 | 420 eV | 100 | one point | -1 | −891.44646 | 1.929 1.953 5.206 5.447 |
| VASP | supercell | r2scan+rvv10 | 420 eV | 100 | one point | +1 | −896.64878 | 1.338 1.800 4.485 5.050 |
| VASP | supercell | r2scan+rvv10 | 420 eV | 100 | one point |  | −893.65940 | 1.610 1.947 5.215 5.441; 1.338 1.948 2.688 5.248 |
| VASP | supercell distorted for a carrier | pbesol | 420 eV | 100 | one point | -1 | −480.17711 | 1.451 2.706 4.522 4.642 |
| VASP | supercell distorted for a carrier | pbesol | 420 eV | 100 | one point | -1 | −480.10528 | 1.480 2.772 4.502 4.590 |
| VASP | supercell distorted for a carrier | pbesol | 420 eV | 100 | one point | -1 | −480.17552 | 1.478 2.702 4.501 4.585 |
| VASP | supercell distorted for a carrier | pbesol | 420 eV | 100 | one point | -1 | −480.15426 | 1.496 2.723 4.518 4.595 |
| VASP | supercell distorted for a carrier | pbesol | 420 eV | 100 | one point | -1 | −480.11420 | 1.477 2.763 4.497 4.595 |
| VASP | supercell distorted for a carrier | r2scan+rvv10 | 420 eV | 100 | one point | -1 | −890.76415 | 1.773 3.235 5.190 5.491 |
| VASP | supercell | pbesol | 420 eV | 100 | one point | -1 | −480.73567 | 1.573 1.605 4.529 4.622 |
| VASP | supercell | pbesol | 420 eV | 100 | one point |  | −484.39669 | 1.664 1.687 4.603 4.676 |
| VASP | supercell | hse06 | 420 eV | 100 | one point | +1 | −580.12088 | 0.894 1.452 4.850 5.385 |
| VASP | supercell | hse06 | 420 eV | 100 | one point |  | −578.81289 | 1.664 1.690 5.622 5.889 |
| VASP | supercell | hse06 | 420 eV | 100 | one point | -1 | −574.72548 | 1.570 1.593 5.514 5.799 |
| VASP | supercell | hse06 | 420 eV | 100 | one point |  | −576.96280 | 1.114 1.587 5.534 5.808; 0.909 1.589 2.840 5.579 |
